# Ordering by a cluster expansion and Monte Carlo: K2Na2Ca10Ag3HgCl28

DFT here is VASP in r²SCAN+rVV10.

## The cells

The lattice of K2Na2Ca10Ag3HgCl28 (F2), in its primitive cell (Å, degrees and fractional coordinates), with the shared sites' fillings Na 0.25, K 0.25, Ag 0.375, Hg 0.125
P1; a 6.525, b 7.440, c 25.456, α 98.3, β 90.2, γ 90.0
Na/K/Ag/Hg 0.486 0.359 0.457
Na/K/Ag/Hg 0.611 0.788 0.382
Na/K/Ag/Hg 0.489 0.446 0.618
Na/K/Ag/Hg 0.988 0.368 0.548
Na/K/Ag/Hg 0.138 0.855 0.460
Na/K/Ag/Hg 0.995 0.284 0.376
Na/K/Ag/Hg 0.657 0.938 0.549
Na/K/Ag/Hg 0.102 0.894 0.621
Ca 0.038 0.134 0.867
Ca 0.535 0.631 0.866
Ca 0.543 0.758 0.135
Ca 0.038 0.256 0.134
Ca 0.542 0.137 0.272
Ca 0.045 0.636 0.272
Ca 0.534 0.884 0.731
Ca 0.031 0.378 0.729
Ca 0.536 0.019 0.001
Ca 0.042 0.520 0.001
Cl 0.248 0.636 0.544
Cl 0.336 0.152 0.535
Cl 0.849 0.141 0.461
Cl 0.737 0.643 0.473
Cl 0.286 0.491 0.088
Cl 0.294 0.990 0.088
Cl 0.774 0.918 0.913
Cl 0.802 0.420 0.913
Cl 0.378 0.123 0.370
Cl 0.212 0.615 0.368
Cl 0.835 0.275 0.634
Cl 0.722 0.770 0.637
Cl 0.742 0.069 0.177
Cl 0.839 0.568 0.177
Cl 0.255 0.387 0.820
Cl 0.317 0.889 0.822
Cl 0.275 0.233 0.954
Cl 0.302 0.732 0.954
Cl 0.773 0.776 0.046
Cl 0.806 0.275 0.046
Cl 0.231 0.316 0.231
Cl 0.355 0.817 0.231
Cl 0.745 0.619 0.773
Cl 0.825 0.120 0.774
Cl 0.243 0.639 0.690
Cl 0.324 0.137 0.685
Cl 0.859 0.951 0.310
Cl 0.734 0.450 0.312

The last line of VASP's OSZICAR on the fine mesh, in eV for the primitive cell
F2-1, 46 atoms: 1 F= -.51036567E+03 E0= -.51035750E+03  d E =-.163517E-01  mag=    -0.0003
F2-31, 46 atoms: 1 F= -.51023963E+03 E0= -.51023815E+03  d E =-.296324E-02  mag=     0.9775
O3, 46 atoms: 1 F= -.51023894E+03 E0= -.51022897E+03  d E =-.199276E-01
F2-98, 46 atoms: 1 F= -.51021677E+03 E0= -.51020412E+03  d E =-.253032E-01  mag=     0.3047
O5, 46 atoms: 1 F= -.51019939E+03 E0= -.51019703E+03  d E =-.471956E-02  mag=     0.9776
O6, 46 atoms: 1 F= -.51014993E+03 E0= -.51014993E+03  d E =-.443532E-07  mag=     0.9997
O7, 46 atoms: 1 F= -.51012524E+03 E0= -.51012206E+03  d E =-.635425E-02  mag=     0.9406
O8, 46 atoms: 1 F= -.51012145E+03 E0= -.51011720E+03  d E =-.849618E-02  mag=     0.9125
F2-238, 46 atoms: 1 F= -.51008865E+03 E0= -.51008650E+03  d E =-.430731E-02  mag=     0.9641
O10, 46 atoms: 1 F= -.51003821E+03 E0= -.51003492E+03  d E =-.657388E-02  mag=     0.9513
O11, 46 atoms: 1 F= -.51002970E+03 E0= -.51002178E+03  d E =-.158526E-01  mag=    -0.0002
O12, 46 atoms: 1 F= -.51002306E+03 E0= -.51002017E+03  d E =-.577202E-02  mag=     0.9310
O13, 46 atoms: 1 F= -.51001355E+03 E0= -.51001355E+03  d E =-.292364E-11  mag=     0.9984
O14, 46 atoms: 1 F= -.50992633E+03 E0= -.50992433E+03  d E =-.399335E-02  mag=     0.9768

Orderings in DFT, in meV per atom from the lowest. Those without an earlier name are named O with their rank
| Ordering | Atoms | Space group | Volume (Å³/atom) | Gap in r²SCAN+rVV10 (eV) | DFT | Predicted with it left out |
| --- | --- | --- | --- | --- | --- | --- |
| F2-1 | 46 | P1 | 26.51 | 0.000 | 0.00 | 4.74 |
| F2-31 | 46 | P1 | 26.40 | 0.172 | 2.59 | 3.35 |
| O3 | 46 | P1 | 26.30 | 0.000 | 2.79 | 4.67 |
| F2-98 | 46 | P1 | 26.27 | 0.000 | 3.33 | 6.55 |
| O5 | 46 | P1 | 26.35 | 0.182 | 3.49 | 3.08 |
| O6 | 46 | P1 | 26.45 | 0.196 | 4.51 | 3.76 |
| O7 | 46 | P1 | 26.48 | 0.000 | 5.12 | 4.64 |
| O8 | 46 | P1 | 26.49 | 0.000 | 5.22 | 4.67 |
| F2-238 | 46 | P1 | 26.41 | 0.115 | 5.89 | 5.01 |
| O10 | 46 | P1 | 26.53 | 0.169 | 7.01 | 4.93 |
| O11 | 46 | P1 | 26.47 | 0.000 | 7.30 | 3.85 |
| O12 | 46 | P1 | 26.59 | 0.091 | 7.33 | 4.24 |
| O13 | 46 | P1 | 26.39 | 0.344 | 7.48 | 5.39 |
| O14 | 46 | P1 | 26.37 | 0.159 | 9.42 | 6.48 |

## The lowest new orderings as DFT relaxed them

O3: a 6.613, b 7.458, c 24.986, α 100.8, β 91.7, γ 90.4
Ag 0.538 0.309 0.478
K 0.628 0.838 0.388
Na 0.440 0.375 0.615
Ag 0.907 0.436 0.556
Ag 0.107 0.815 0.485
K 0.014 0.339 0.396
Na 0.684 0.920 0.552
Hg 0.112 0.852 0.599
Ca 0.026 0.119 0.864
Ca 0.521 0.620 0.865
Ca 0.554 0.781 0.136
Ca 0.052 0.283 0.136
Ca 0.567 0.184 0.273
Ca 0.065 0.686 0.276
Ca 0.509 0.848 0.725
Ca 0.007 0.349 0.725
Ca 0.530 0.030 0.002
Ca 0.042 0.530 0.001
Cl 0.264 0.521 0.524
Cl 0.357 0.080 0.530
Cl 0.864 0.106 0.478
Cl 0.754 0.613 0.477
Cl 0.303 0.501 0.088
Cl 0.290 0.001 0.089
Cl 0.757 0.918 0.910
Cl 0.799 0.416 0.909
Cl 0.435 0.201 0.375
Cl 0.192 0.714 0.384
Cl 0.820 0.232 0.625
Cl 0.677 0.710 0.628
Cl 0.743 0.110 0.174
Cl 0.871 0.611 0.176
Cl 0.240 0.367 0.817
Cl 0.297 0.867 0.818
Cl 0.273 0.238 0.952
Cl 0.289 0.738 0.952
Cl 0.763 0.782 0.043
Cl 0.818 0.283 0.044
Cl 0.242 0.355 0.236
Cl 0.386 0.848 0.236
Cl 0.714 0.584 0.767
Cl 0.812 0.084 0.766
Cl 0.201 0.608 0.681
Cl 0.311 0.113 0.681
Cl 0.889 0.008 0.309
Cl 0.753 0.503 0.309
Energy 2.79 meV per atom.

O5: a 6.633, b 7.435, c 24.971, α 100.2, β 90.8, γ 90.1
Na 0.537 0.307 0.462
K 0.609 0.832 0.396
K 0.448 0.372 0.613
Ag 0.952 0.434 0.548
Ag 0.116 0.828 0.480
Na 0.009 0.328 0.383
Ag 0.760 0.926 0.551
Hg 0.124 0.853 0.599
Ca 0.023 0.124 0.866
Ca 0.519 0.623 0.866
Ca 0.540 0.778 0.137
Ca 0.037 0.281 0.138
Ca 0.545 0.176 0.275
Ca 0.043 0.682 0.279
Ca 0.513 0.858 0.728
Ca 0.013 0.360 0.727
Ca 0.526 0.031 0.003
Ca 0.032 0.530 0.002
Cl 0.294 0.543 0.521
Cl 0.422 0.042 0.519
Cl 0.901 0.124 0.468
Cl 0.784 0.601 0.475
Cl 0.282 0.507 0.090
Cl 0.287 0.007 0.091
Cl 0.759 0.916 0.911
Cl 0.791 0.416 0.911
Cl 0.369 0.163 0.370
Cl 0.194 0.667 0.380
Cl 0.875 0.252 0.621
Cl 0.674 0.745 0.629
Cl 0.740 0.097 0.178
Cl 0.839 0.598 0.181
Cl 0.233 0.379 0.820
Cl 0.307 0.881 0.822
Cl 0.265 0.239 0.954
Cl 0.288 0.738 0.954
Cl 0.759 0.784 0.046
Cl 0.805 0.285 0.047
Cl 0.234 0.359 0.236
Cl 0.352 0.851 0.235
Cl 0.700 0.577 0.766
Cl 0.818 0.091 0.768
Cl 0.190 0.639 0.687
Cl 0.307 0.113 0.685
Cl 0.861 0.003 0.315
Cl 0.742 0.488 0.317
Energy 3.49 meV per atom.

## Every temperature

Canonical Monte Carlo (mchammer), cooling 16 boxes of 18×6×2 cells with 1728 shared sites, for about 100 kept sweeps at each temperature. Energies are from the lowest ordering in DFT, and ± is the standard error over the boxes. Vibrations are left out. The random limit has 6.72 meV per atom (its height over the lowest ordering's fitted energy varies by ± 2.43 over refits) and an entropy of 0.2297 k per atom, from which the rest is integrated. Its error grows on cooling, and can take it below zero
| T (K) | Energy (meV/atom) | Heat capacity (k per shared site) | Entropy (k/atom) | Free energy (meV/atom) |
| --- | --- | --- | --- | --- |
| 40000 | 6.69 ± 0.00 | 0.000 ± 0.000 | 0.2297 | −785.13 |
| 16000 | 6.67 ± 0.00 | 0.000 ± 0.000 | 0.2297 | −310.04 |
| 9000 | 6.63 ± 0.00 | 0.001 ± 0.000 | 0.2297 | −171.49 |
| 6000 | 6.59 ± 0.00 | 0.001 ± 0.000 | 0.2296 | −112.12 |
| 4000 | 6.53 ± 0.00 | 0.003 ± 0.000 | 0.2295 | −72.56 |
| 3000 | 6.47 ± 0.00 | 0.005 ± 0.000 | 0.2293 | −52.80 |
| 2400 | 6.41 ± 0.00 | 0.009 ± 0.000 | 0.2290 | −40.95 |
| 2000 | 6.35 ± 0.00 | 0.011 ± 0.000 | 0.2287 | −33.06 |
| 1700 | 6.29 ± 0.00 | 0.015 ± 0.001 | 0.2283 | −27.15 |
| 1450 | 6.21 ± 0.00 | 0.022 ± 0.001 | 0.2277 | −22.24 |
| 1200 | 6.10 ± 0.00 | 0.036 ± 0.002 | 0.2268 | −17.34 |
| 1050 | 6.02 ± 0.00 | 0.042 ± 0.002 | 0.2259 | −14.42 |
| 900 | 5.90 ± 0.00 | 0.064 ± 0.003 | 0.2244 | −11.51 |
| 780 | 5.76 ± 0.00 | 0.088 ± 0.003 | 0.2225 | −9.20 |
| 680 | 5.61 ± 0.00 | 0.116 ± 0.005 | 0.2201 | −7.29 |
| 600 | 5.43 ± 0.00 | 0.171 ± 0.009 | 0.2169 | −5.78 |
| 520 | 5.20 ± 0.01 | 0.222 ± 0.011 | 0.2120 | −4.30 |
| 450 | 4.89 ± 0.01 | 0.341 ± 0.015 | 0.2046 | −3.04 |
| 390 | 4.44 ± 0.01 | 0.667 ± 0.044 | 0.1921 | −2.02 |
| 340 | 3.54 ± 0.01 | 1.345 ± 0.092 | 0.1632 | −1.25 |
| 329 | 3.25 ± 0.01 | 1.759 ± 0.123 | 0.1533 | −1.10 |
| 316 | 2.88 ± 0.02 | 1.447 ± 0.126 | 0.1399 | −0.93 |
| 300 | 2.43 ± 0.02 | 1.496 ± 0.113 | 0.1231 | −0.75 |
| 290 | 2.16 ± 0.02 | 1.418 ± 0.181 | 0.1125 | −0.65 |
| 277 | 1.84 ± 0.01 | 1.288 ± 0.070 | 0.0993 | −0.53 |
| 260 | 1.48 ± 0.01 | 1.011 ± 0.071 | 0.0838 | −0.39 |
| 250 | 1.29 ± 0.01 | 0.996 ± 0.090 | 0.0752 | −0.33 |
| 237 | 1.06 ± 0.02 | 0.814 ± 0.072 | 0.0641 | −0.25 |
| 225 | 0.88 ± 0.02 | 0.700 ± 0.068 | 0.0551 | −0.19 |
| 211 | 0.67 ± 0.02 | 0.629 ± 0.052 | 0.0440 | −0.13 |
| 195 | 0.49 ± 0.02 | 0.466 ± 0.052 | 0.0332 | −0.07 |
| 170 | 0.31 ± 0.02 | 0.327 ± 0.052 | 0.0218 | −0.01 |
| 145 | 0.19 ± 0.02 | 0.123 ± 0.023 | 0.0132 | 0.03 |
| 125 | 0.13 ± 0.02 | 0.038 ± 0.008 | 0.0083 | 0.05 |
| 105 | 0.10 ± 0.02 | 0.036 ± 0.007 | 0.0052 | 0.06 |
| 90 | 0.08 ± 0.01 | 0.031 ± 0.013 | 0.0027 | 0.06 |
| 75 | 0.07 ± 0.01 | 0.023 ± 0.008 | 0.0009 | 0.06 |
| 62 | 0.06 ± 0.01 | 0.018 ± 0.007 | −0.0008 | 0.07 |
| 50 | 0.05 ± 0.01 | 0.013 ± 0.005 | −0.0023 | 0.06 |
| 40 | 0.05 ± 0.01 | 0.021 ± 0.012 | −0.0034 | 0.06 |

Order of Na/K/Ag/Hg in those boxes. α is the Warren–Cowley parameter of a shell, with its number of neighbours: negative where unlike neighbours are commoner than by chance. The strongest wave's share of the occupations' variance, and the correlation beyond a quarter of the box along each axis (a root mean square), are near 0 without long-range order. Both leave out the order that comes from each element's preference for kinds of site, which the next table has, so they are also 0 in a crystal that is fully ordered in that way
| T (K) | α at 3.47 Å (0.25) | α at 4.20 Å (8.75) | α at 5.20 Å (0.25) | α at 5.46 Å (0.75) | α at 5.68 Å (0.75) | Strongest wave | Far along a | Far along b | Far along c |
| --- | --- | --- | --- | --- | --- | --- | --- | --- | --- |
| 40000 | 0.001 | 0.000 | 0.000 | −0.003 | 0.001 | 0.015 | 0.02 | 0.02 | 0.02 |
| 16000 | −0.003 | 0.000 | 0.000 | 0.002 | −0.002 | 0.015 | 0.02 | 0.02 | 0.02 |
| 9000 | −0.002 | 0.000 | −0.006 | 0.000 | 0.001 | 0.015 | 0.02 | 0.02 | 0.02 |
| 6000 | 0.000 | 0.000 | 0.004 | 0.001 | 0.003 | 0.015 | 0.02 | 0.02 | 0.02 |
| 4000 | −0.002 | 0.002 | −0.010 | −0.005 | −0.001 | 0.015 | 0.02 | 0.02 | 0.02 |
| 3000 | −0.008 | 0.001 | −0.003 | 0.000 | −0.004 | 0.015 | 0.02 | 0.02 | 0.02 |
| 2400 | −0.008 | 0.003 | −0.007 | −0.002 | 0.000 | 0.015 | 0.02 | 0.02 | 0.02 |
| 2000 | −0.010 | 0.004 | −0.008 | 0.002 | 0.000 | 0.015 | 0.02 | 0.02 | 0.02 |
| 1700 | −0.010 | 0.004 | −0.010 | −0.001 | 0.001 | 0.015 | 0.02 | 0.02 | 0.02 |
| 1450 | −0.005 | 0.005 | −0.012 | −0.001 | 0.003 | 0.015 | 0.02 | 0.02 | 0.02 |
| 1200 | −0.007 | 0.006 | −0.012 | 0.002 | 0.001 | 0.015 | 0.02 | 0.02 | 0.02 |
| 1050 | −0.009 | 0.009 | −0.013 | −0.002 | 0.005 | 0.015 | 0.02 | 0.01 | 0.02 |
| 900 | −0.015 | 0.009 | −0.016 | 0.001 | 0.006 | 0.015 | 0.02 | 0.02 | 0.02 |
| 780 | −0.021 | 0.010 | −0.019 | 0.004 | 0.011 | 0.015 | 0.02 | 0.02 | 0.02 |
| 680 | −0.024 | 0.012 | −0.020 | 0.008 | 0.015 | 0.015 | 0.02 | 0.02 | 0.02 |
| 600 | −0.031 | 0.013 | −0.025 | 0.013 | 0.020 | 0.016 | 0.02 | 0.02 | 0.02 |
| 520 | −0.047 | 0.014 | −0.030 | 0.021 | 0.030 | 0.016 | 0.02 | 0.02 | 0.02 |
| 450 | −0.061 | 0.016 | −0.034 | 0.046 | 0.046 | 0.017 | 0.02 | 0.02 | 0.02 |
| 390 | −0.077 | 0.017 | −0.034 | 0.084 | 0.086 | 0.021 | 0.02 | 0.02 | 0.02 |
| 340 | −0.117 | 0.018 | 0.008 | 0.186 | 0.229 | 0.049 | 0.04 | 0.05 | 0.04 |
| 329 | −0.129 | 0.018 | 0.032 | 0.218 | 0.281 | 0.064 | 0.05 | 0.07 | 0.06 |
| 316 | −0.148 | 0.018 | 0.074 | 0.263 | 0.355 | 0.067 | 0.05 | 0.09 | 0.06 |
| 300 | −0.171 | 0.020 | 0.128 | 0.316 | 0.447 | 0.081 | 0.05 | 0.13 | 0.08 |
| 290 | −0.183 | 0.020 | 0.178 | 0.347 | 0.503 | 0.070 | 0.04 | 0.14 | 0.07 |
| 277 | −0.201 | 0.019 | 0.243 | 0.381 | 0.569 | 0.061 | 0.03 | 0.14 | 0.05 |
| 260 | −0.222 | 0.019 | 0.332 | 0.419 | 0.640 | 0.052 | 0.03 | 0.14 | 0.04 |
| 250 | −0.234 | 0.017 | 0.406 | 0.438 | 0.680 | 0.041 | 0.02 | 0.11 | 0.03 |
| 237 | −0.253 | 0.016 | 0.489 | 0.459 | 0.731 | 0.032 | 0.02 | 0.10 | 0.02 |
| 225 | −0.268 | 0.014 | 0.560 | 0.474 | 0.769 | 0.024 | 0.01 | 0.08 | 0.01 |
| 211 | −0.289 | 0.012 | 0.655 | 0.491 | 0.819 | 0.016 | 0.01 | 0.06 | 0.01 |
| 195 | −0.310 | 0.010 | 0.750 | 0.506 | 0.866 | 0.009 | 0.01 | 0.04 | 0.01 |
| 170 | −0.336 | 0.010 | 0.832 | 0.519 | 0.908 | 0.005 | 0.00 | 0.02 | 0.00 |
| 145 | −0.357 | 0.009 | 0.885 | 0.525 | 0.935 | 0.004 | 0.00 | 0.02 | 0.00 |
| 125 | −0.365 | 0.009 | 0.917 | 0.529 | 0.950 | 0.003 | 0.00 | 0.01 | 0.00 |
| 105 | −0.371 | 0.008 | 0.932 | 0.530 | 0.959 | 0.002 | 0.00 | 0.01 | 0.00 |
| 90 | −0.375 | 0.008 | 0.941 | 0.532 | 0.964 | 0.002 | 0.00 | 0.01 | 0.00 |
| 75 | −0.379 | 0.007 | 0.948 | 0.531 | 0.967 | 0.002 | 0.00 | 0.01 | 0.00 |
| 62 | −0.380 | 0.007 | 0.955 | 0.532 | 0.971 | 0.001 | 0.00 | 0.01 | 0.00 |
| 50 | −0.383 | 0.007 | 0.962 | 0.531 | 0.974 | 0.001 | 0.00 | 0.01 | 0.00 |
| 40 | −0.385 | 0.007 | 0.965 | 0.531 | 0.976 | 0.001 | 0.00 | 0.01 | 0.00 |

The three sizes side by side, as 4×4×2 / 6×6×2 / 18×6×2 cells, with about 2667 / 712 / 100 kept sweeps at each temperature. A larger box whose energy stays above a smaller one's may have fallen out of equilibrium, and its entropy is then too high
| T (K) | Energy (meV/atom) | Heat capacity (k per shared site) | Strongest wave of Na/K/Ag/Hg |
| --- | --- | --- | --- |
| 40000 | 6.69 / 6.69 / 6.69 | 0.00 / 0.00 / 0.00 | 0.09 / 0.04 / 0.02 |
| 16000 | 6.67 / 6.66 / 6.67 | 0.00 / 0.00 / 0.00 | 0.09 / 0.04 / 0.02 |
| 9000 | 6.63 / 6.63 / 6.63 | 0.00 / 0.00 / 0.00 | 0.09 / 0.04 / 0.02 |
| 6000 | 6.59 / 6.59 / 6.59 | 0.00 / 0.00 / 0.00 | 0.09 / 0.04 / 0.02 |
| 4000 | 6.54 / 6.53 / 6.53 | 0.00 / 0.00 / 0.00 | 0.09 / 0.04 / 0.02 |
| 3000 | 6.47 / 6.47 / 6.47 | 0.01 / 0.01 / 0.01 | 0.09 / 0.04 / 0.02 |
| 2400 | 6.42 / 6.41 / 6.41 | 0.01 / 0.01 / 0.01 | 0.09 / 0.04 / 0.02 |
| 2000 | 6.36 / 6.35 / 6.35 | 0.01 / 0.01 / 0.01 | 0.09 / 0.04 / 0.02 |
| 1700 | 6.29 / 6.29 / 6.29 | 0.02 / 0.02 / 0.02 | 0.09 / 0.04 / 0.02 |
| 1450 | 6.22 / 6.22 / 6.21 | 0.02 / 0.02 / 0.02 | 0.09 / 0.04 / 0.02 |
| 1200 | 6.11 / 6.11 / 6.10 | 0.04 / 0.03 / 0.04 | 0.09 / 0.04 / 0.02 |
| 1050 | 6.02 / 6.02 / 6.02 | 0.05 / 0.05 / 0.04 | 0.09 / 0.04 / 0.02 |
| 900 | 5.90 / 5.89 / 5.90 | 0.06 / 0.07 / 0.06 | 0.09 / 0.04 / 0.02 |
| 780 | 5.76 / 5.76 / 5.76 | 0.09 / 0.09 / 0.09 | 0.09 / 0.04 / 0.02 |
| 680 | 5.60 / 5.61 / 5.61 | 0.12 / 0.12 / 0.12 | 0.09 / 0.04 / 0.02 |
| 600 | 5.44 / 5.44 / 5.43 | 0.16 / 0.17 / 0.17 | 0.09 / 0.04 / 0.02 |
| 520 | 5.20 / 5.21 / 5.20 | 0.24 / 0.23 / 0.22 | 0.09 / 0.04 / 0.02 |
| 450 | 4.91 / 4.89 / 4.89 | 0.36 / 0.37 / 0.34 | 0.09 / 0.04 / 0.02 |
| 390 | 4.45 / 4.43 / 4.44 | 0.78 / 0.74 / 0.67 | 0.09 / 0.05 / 0.02 |
| 340 | 3.46 / 3.53 / 3.54 | 1.72 / 1.74 / 1.34 | 0.14 / 0.09 / 0.05 |
| 329 | 3.19 / 3.24 / 3.25 | 1.48 / 1.76 / 1.76 | 0.16 / 0.11 / 0.06 |
| 316 | 2.91 / 2.92 / 2.88 | 1.30 / 1.54 / 1.45 | 0.18 / 0.13 / 0.07 |
| 300 | 2.58 / 2.57 / 2.43 | 1.35 / 1.47 / 1.50 | 0.18 / 0.12 / 0.08 |
| 290 | 2.37 / 2.28 / 2.16 | 1.64 / 1.85 / 1.42 | 0.16 / 0.09 / 0.07 |
| 277 | 1.93 / 1.90 / 1.84 | 2.25 / 1.87 / 1.29 | 0.11 / 0.05 / 0.06 |
| 260 | 1.31 / 1.37 / 1.48 | 1.76 / 1.52 / 1.01 | 0.04 / 0.02 / 0.05 |
| 250 | 1.07 / 1.14 / 1.29 | 1.46 / 1.44 / 1.00 | 0.03 / 0.02 / 0.04 |
| 237 | 0.79 / 0.89 / 1.06 | 0.99 / 1.17 / 0.81 | 0.02 / 0.01 / 0.03 |
| 225 | 0.57 / 0.67 / 0.88 | 0.93 / 0.90 / 0.70 | 0.01 / 0.01 / 0.02 |
| 211 | 0.42 / 0.49 / 0.67 | 0.87 / 0.77 / 0.63 | 0.01 / 0.01 / 0.02 |
| 195 | 0.26 / 0.31 / 0.49 | 0.50 / 0.55 / 0.47 | 0.01 / 0.00 / 0.01 |
| 170 | 0.09 / 0.14 / 0.31 | 0.22 / 0.30 / 0.33 | 0.00 / 0.00 / 0.01 |
| 145 | 0.02 / 0.04 / 0.19 | 0.09 / 0.11 / 0.12 | 0.00 / 0.00 / 0.00 |
| 125 | 0.00 / 0.02 / 0.13 | 0.02 / 0.05 / 0.04 | 0.00 / 0.00 / 0.00 |
| 105 | 0.00 / 0.00 / 0.10 | 0.00 / 0.02 / 0.04 | 0.00 / 0.00 / 0.00 |
| 90 | 0.00 / 0.00 / 0.08 | 0.00 / 0.00 / 0.03 | 0.00 / 0.00 / 0.00 |
| 75 | 0.00 / 0.00 / 0.07 | 0.00 / 0.00 / 0.02 | 0.00 / 0.00 / 0.00 |
| 62 | 0.00 / 0.00 / 0.06 | 0.00 / 0.00 / 0.02 | 0.00 / 0.00 / 0.00 |
| 50 | 0.00 / 0.00 / 0.05 | 0.00 / 0.00 / 0.01 | 0.00 / 0.00 / 0.00 |
| 40 | 0.00 / 0.00 / 0.05 | 0.00 / 0.00 / 0.02 | 0.00 / 0.00 / 0.00 |
